# Inelastic neutron scattering: YScAl16Hg2O28, polymorph F3

The nominal charges in YScAl16Hg2O28 are Y +3, Sc +3, Al +3, Hg +1 and O -2.

Inelastic neutron scattering of polymorph F3: peaks of a powder's coherent one-phonon spectrum at 20 K, from the learned potential's phonons, averaged over Q from 2 to 10 1/Å
Polymorph F3's values are those of ordering F3-1 (P1, 48 atoms) alone. It stands for 100% of the weight at 300 K, which is its own and that of any other orderings that weren't calculated and are assigned to it. It is periodic, so disorder among the sites isn't included.
A peak is a bin, 1.31 meV wide, that stands over three combined standard errors above the dip between it and any higher one. The search starts after the first bin that lies wholly above 0.1 THz, and at most the ten highest are listed.
| Energy (meV) | THz | S (fm² per meV and atom) | Standard error of S over ten batches of directions |
| --- | --- | --- | --- |
| 7.2 | 1.74 | 0.1104 | ±0.0012 |
| 11.2 | 2.70 | 0.0288 | ±0.0010 |
| 21.6 | 5.23 | 0.0376 | ±0.0007 |
| 26.9 | 6.50 | 0.0388 | ±0.0008 |
| 33.5 | 8.09 | 0.0351 | ±0.0004 |
| 42.6 | 10.31 | 0.0340 | ±0.0004 |
| 50.5 | 12.21 | 0.0286 | ±0.0004 |
| 55.8 | 13.48 | 0.0265 | ±0.0005 |
| 70.2 | 16.97 | 0.0211 | ±0.0003 |
| 72.8 | 17.61 | 0.0218 | ±0.0002 |

Limits and warnings
The bars cover the sampling alone. Incoherent scattering, absorption, scattering by several phonons and the modes' widths are left out, as is which Q and E an instrument can reach.
No separate long-range electric term is added to the phonons, so the splitting of longitudinal from transverse optical modes is missing at Γ and rough near it.
Neutrons are strongly absorbed by natural Hg, and that absorption is left out.

Wall time and hardware
The phonons, the pair distributions and the neutron spectra together, in the learned potential, for F3 (48 atoms in the cell): 135 s on one H100 and 20 CPU cores, both shared with up to five other calculations.
